# Phonons of S281 in DFT: BaEuZnBr6

Calculated with VASP (r²SCAN+rVV10) and phonopy.

## The displacements

| Run | Atom | Displacement (Å) | Energy above the undisplaced cell (meV) | Restoring force over displacement (eV/Å²) | Electronic steps |
| --- | --- | --- | --- | --- | --- |
| 1 | Zn 1 | −0.0101 −0.0173 0.0000 | 1.26 | 6.106 | 44 |
| 2 | Zn 1 | −0.0101 0.0173 0.0000 | 1.38 | 5.575 | 45 |
| 3 | Zn 1 | 0.0000 0.0000 −0.0200 | 1.47 | 6.334 | 45 |
| 4 | Br 9 | −0.0101 −0.0173 0.0000 | 0.95 | 3.814 | 41 |
| 5 | Br 9 | −0.0101 0.0173 0.0000 | 1.14 | 5.812 | 45 |
| 6 | Br 9 | 0.0000 0.0000 −0.0200 | 0.89 | 3.288 | 45 |
| 7 | Br 17 | −0.0101 −0.0173 0.0000 | 1.00 | 5.094 | 44 |
| 8 | Br 17 | −0.0101 0.0173 0.0000 | 0.86 | 3.248 | 46 |
| 9 | Br 17 | 0.0000 0.0000 −0.0200 | 1.70 | 5.267 | 46 |
| 10 | Br 25 | −0.0101 −0.0173 0.0000 | 0.79 | 3.301 | 45 |
| 11 | Br 25 | −0.0101 0.0173 0.0000 | 0.56 | 2.603 | 45 |
| 12 | Br 25 | 0.0000 0.0000 −0.0200 | 0.85 | 2.615 | 45 |
| 13 | Br 33 | −0.0101 −0.0173 0.0000 | 1.03 | 3.735 | 45 |
| 14 | Br 33 | −0.0101 0.0173 0.0000 | 0.67 | 2.546 | 44 |
| 15 | Br 33 | 0.0000 0.0000 −0.0200 | 1.07 | 6.329 | 46 |
| 16 | Br 41 | −0.0101 −0.0173 0.0000 | 0.76 | 3.557 | 46 |
| 17 | Br 41 | −0.0101 0.0173 0.0000 | 0.86 | 3.433 | 45 |
| 18 | Br 41 | 0.0000 0.0000 −0.0200 | 0.84 | 2.087 | 44 |
| 19 | Br 49 | −0.0101 −0.0173 0.0000 | 0.91 | 3.173 | 42 |
| 20 | Br 49 | −0.0101 0.0173 0.0000 | 0.72 | 3.407 | 44 |
| 21 | Br 49 | 0.0000 0.0000 −0.0200 | 0.30 | 1.955 | 45 |
| 22 | Ba 57 | −0.0101 −0.0173 0.0000 | 1.21 | 4.264 | 44 |
| 23 | Ba 57 | −0.0101 0.0173 0.0000 | 0.90 | 3.900 | 45 |
| 24 | Ba 57 | 0.0000 0.0000 −0.0200 | 0.74 | 3.550 | 47 |
| 25 | Eu 65 | −0.0101 −0.0173 0.0000 | 0.83 | 3.467 | 41 |
| 26 | Eu 65 | −0.0101 0.0173 0.0000 | 1.43 | 4.531 | 49 |
| 27 | Eu 65 | 0.0000 0.0000 −0.0200 | 0.46 | 3.643 | 45 |
| 28 | Zn 1 | 0.0101 0.0173 0.0000 | 1.47 | 6.382 | 45 |
| 29 | Zn 1 | 0.0101 −0.0173 0.0000 | 1.01 | 5.132 | 44 |
| 30 | Zn 1 | 0.0000 0.0000 0.0200 | 1.30 | 6.742 | 49 |
| 31 | Br 9 | 0.0101 0.0173 0.0000 | 0.92 | 3.908 | 41 |
| 32 | Br 9 | 0.0101 −0.0173 0.0000 | 1.41 | 5.380 | 44 |
| 33 | Br 9 | 0.0000 0.0000 0.0200 | 0.70 | 3.300 | 45 |
| 34 | Br 17 | 0.0101 0.0173 0.0000 | 1.29 | 4.901 | 45 |
| 35 | Br 17 | 0.0101 −0.0173 0.0000 | 0.81 | 3.447 | 45 |
| 36 | Br 17 | 0.0000 0.0000 0.0200 | 0.74 | 5.530 | 46 |
| 37 | Br 25 | 0.0101 0.0173 0.0000 | 0.82 | 3.256 | 45 |
| 38 | Br 25 | 0.0101 −0.0173 0.0000 | 0.79 | 2.582 | 47 |
| 39 | Br 25 | 0.0000 0.0000 0.0200 | 0.62 | 2.587 | 43 |
| 40 | Br 33 | 0.0101 0.0173 0.0000 | 0.79 | 3.853 | 44 |
| 41 | Br 33 | 0.0101 −0.0173 0.0000 | 0.65 | 2.463 | 45 |
| 42 | Br 33 | 0.0000 0.0000 0.0200 | 1.59 | 6.008 | 42 |
| 43 | Br 41 | 0.0101 0.0173 0.0000 | 0.98 | 3.570 | 46 |
| 44 | Br 41 | 0.0101 −0.0173 0.0000 | 0.80 | 3.389 | 45 |
| 45 | Br 41 | 0.0000 0.0000 0.0200 | 0.30 | 2.038 | 45 |
| 46 | Br 49 | 0.0101 0.0173 0.0000 | 0.49 | 3.217 | 46 |
| 47 | Br 49 | 0.0101 −0.0173 0.0000 | 0.98 | 3.434 | 44 |
| 48 | Br 49 | 0.0000 0.0000 0.0200 | 0.76 | 1.942 | 46 |
| 49 | Ba 57 | 0.0101 0.0173 0.0000 | 0.81 | 4.273 | 46 |
| 50 | Ba 57 | 0.0101 −0.0173 0.0000 | 0.94 | 3.901 | 46 |
| 51 | Ba 57 | 0.0000 0.0000 0.0200 | 0.99 | 3.620 | 45 |
| 52 | Eu 65 | 0.0101 0.0173 0.0000 | 0.81 | 3.421 | 44 |
| 53 | Eu 65 | 0.0101 −0.0173 0.0000 | 0.70 | 4.518 | 44 |
| 54 | Eu 65 | 0.0000 0.0000 0.0200 | 1.31 | 3.674 | 44 |

## The run that the report quotes

```
DAV:  43    -0.136533052016E+04   -0.10284E-04   -0.47967E-05  1232   0.127E-02    0.134E-01
DAV:  44    -0.136533052535E+04   -0.51915E-05   -0.36119E-05  1168   0.102E-02    0.138E-01
DAV:  45    -0.136533052434E+04    0.10125E-05   -0.26121E-05  1168   0.843E-03    0.136E-01
DAV:  46    -0.136533054026E+04   -0.15917E-04   -0.23818E-05  1416   0.115E-02    0.158E-01
DAV:  47    -0.136533057811E+04   -0.37852E-04   -0.37116E-05  1888   0.170E-02    0.215E-01
DAV:  48    -0.136533058771E+04   -0.96020E-05   -0.22248E-05  1320   0.120E-02    0.223E-01
DAV:  49    -0.136533058894E+04   -0.12240E-05   -0.16054E-05  1128   0.175E-02
   1 F= -.13653306E+04 E0= -.13653306E+04  d E =-.527698E-35  mag=    55.9999
```

```
  FREE ENERGIE OF THE ION-ELECTRON SYSTEM (eV)
  ---------------------------------------------------
  free  energy   TOTEN  =     -1365.33058894 eV

  energy  without entropy=    -1365.33058894  energy(sigma->0) =    -1365.33058894
 POSITION                                       TOTAL-FORCE (eV/Angst)
 -----------------------------------------------------------------------------------
     -3.49618     -5.98523     -0.10350         0.008367     -0.011711     -0.133362
     -3.49618      5.31450     -0.12350         0.006626     -0.006076      0.000822
     -6.78493      0.33536    -15.09767         0.006685      0.005908     -0.003768
     -0.20743      0.33536    -15.09767         0.006528      0.006555     -0.003737
     -3.08132     -0.33536     -7.48708        -0.000117     -0.005740     -0.000078
     -9.65883     -0.33536     -7.48708        -0.000173     -0.005936      0.000056
     -6.37008     -5.31450     -7.73409        -0.000235      0.006268      0.004500
     -6.37008      5.98523     -7.73409         0.000074      0.006100      0.003255
     -5.29940     -7.53934     -7.96606        -0.005638     -0.000401      0.002055
     -5.29940      3.76039     -7.96606        -0.005768     -0.000483      0.003120
     -8.58816      1.88947     -7.25511        -0.005443      0.000550     -0.005325
     -2.01065      1.88947     -7.25511        -0.005792      0.000273     -0.005204
     -1.27810     -1.88947    -14.86570         0.005129     -0.000275     -0.002787
     -7.85561     -1.88947    -14.86570         0.004846     -0.000084     -0.002894
     -4.56685     -3.76039     -0.35548         0.006918     -0.005362      0.010476
     -4.56685      7.53934     -0.35548         0.004991      0.000111      0.005083
     -5.40646     -4.02467     -9.51234        -0.003754     -0.002232      0.018736
     -5.40646      7.27506     -9.51234        -0.004432     -0.002109      0.019969
     -2.11771     -1.62520     -5.70884        -0.004749      0.002698     -0.021836
     -8.69521     -1.62520     -5.70884        -0.004307      0.002057     -0.021414
     -7.74855      1.62520    -13.31943         0.003290     -0.001235     -0.019541
     -1.17105      1.62520    -13.31943         0.003958     -0.001249     -0.019777
     -4.45980     -7.27506     -1.90175         0.030139      0.045786      0.071183
     -4.45980      4.02467     -1.90175         0.003511      0.002260      0.021917
     -7.68636      5.33181     -0.12985        -0.003892      0.004385      0.013599
     -7.68636     -5.96792     -0.12985        -0.003764      0.004099      0.010831
     -8.75741      5.96792     -7.74044         0.002104     -0.003799      0.006880
     -8.75741     -5.33181     -7.74044         0.002533     -0.003854      0.007779
     -5.46866     -0.31805     -7.48074         0.002478      0.004078     -0.009638
    -12.04616     -0.31805     -7.48074         0.002320      0.004084     -0.010026
    -10.97511      0.31805    -15.09132        -0.003403     -0.003690     -0.007510
     -4.39760      0.31805    -15.09132        -0.003395     -0.003321     -0.007835
     -4.42885     -6.92932    -13.32731        -0.026553     -0.035236      0.056028
     -4.42885      4.37041    -13.32731         0.003253      0.002019     -0.004210
     -7.71760      1.27946     -1.89386         0.003461     -0.002332      0.006758
     -1.14009      1.27946     -1.89386         0.002940     -0.002585      0.006658
     -2.14866     -1.27946     -9.50445        -0.004025      0.001639      0.004261
     -8.72617     -1.27946     -9.50445        -0.004151      0.002213      0.004318
     -5.43741     -4.37041     -5.71672        -0.004685     -0.001630     -0.007519
     -5.43741      6.92932     -5.71672        -0.004184     -0.001869     -0.006353
     -5.88013     -1.20140    -11.80799        -0.003310     -0.004079      0.012334
     -5.88013     10.09833    -11.80799        -0.003540     -0.003162      0.012704
    -10.56363      1.20140     -4.19741         0.002663      0.001680      0.011341
     -3.98613      1.20140     -4.19741         0.002341      0.003796      0.012117
     -7.27488      4.44847    -11.02377         0.000311     -0.003116     -0.012912
     -7.27488     -6.85127    -11.02377         0.005734     -0.003226     -0.014268
     -2.59138     -4.44847     -3.41318        -0.001315      0.005643     -0.012935
     -9.16889     -4.44847     -3.41318        -0.004890      0.003800     -0.012211
    -10.23853      1.86390    -10.71708        -0.002120      0.009780     -0.011786
     -3.66102      1.86390    -10.71708        -0.001030      0.007426     -0.010441
     -6.20524     -1.86390     -3.10649         0.000469     -0.006719     -0.009942
     -6.20524      9.43583     -3.10649         0.000668     -0.007189     -0.010009
     -2.91649     -3.78596    -12.11469        -0.001141      0.003838      0.010083
     -9.49399     -3.78596    -12.11469         0.001185      0.007174      0.010561
     -6.94977      3.78596     -4.50410        -0.000087     -0.007792      0.009824
     -6.94977     -7.51377     -4.50410        -0.003692     -0.008109      0.008210
     -6.80011      1.39302    -10.02331         0.009682      0.005660     -0.004210
     -6.80011     -9.90671    -10.02331         0.007924      0.004713     -0.003496
    -10.08886      4.25685     -5.19786         0.007508     -0.005703      0.014374
     -3.51136      4.25685     -5.19786         0.009917     -0.006171      0.006678
     -6.35490     -4.25685    -12.80845        -0.016249      0.014464      0.005021
     -6.35490      7.04289    -12.80845        -0.007112      0.006348      0.003866
     -3.06615     -1.39302     -2.41272        -0.009546     -0.008336     -0.006448
     -9.64366     -1.39302     -2.41272        -0.010031     -0.005499     -0.006565
    -10.14213      4.95145    -10.35766         0.022090     -0.007906     -0.008414
     -3.56462      4.95145    -10.35766         0.019492     -0.010537     -0.019334
     -6.30164     -4.95145     -2.74707        -0.012273      0.002009     -0.016640
     -6.30164      6.34828     -2.74707        -0.022887      0.010854     -0.021104
     -3.01289     -0.69841    -12.47410        -0.020659     -0.008808      0.017993
     -9.59039     -0.69841    -12.47410        -0.020530     -0.010826      0.017893
     -6.85337      0.69841     -4.86352         0.018753      0.010034      0.021809
     -6.85337    -10.60132     -4.86352         0.019986      0.010086      0.020436
 -----------------------------------------------------------------------------------
    total drift:                                0.033497     -0.007348     -0.005165
```

## Frequencies at the wave vectors that the supercell holds, in THz

(0.500, 0.500, 0.000): 0.59 0.59 0.95 0.95 1.05 1.05 1.22 1.22 1.34 1.34 1.36 1.36 1.36 1.36 1.47 1.47 1.50 1.50 1.60 1.60 1.66 1.66 1.67 1.67 1.73 1.73 1.82 1.82 1.93 1.93 1.97 1.97 2.09 2.09 2.19 2.19 2.22 2.22 2.24 2.24 2.26 2.26 2.33 2.33 2.40 2.40 2.51 2.51 2.53 2.53 2.62 2.62 2.81 2.81 2.82 2.82 2.88 2.88 2.98 2.98 3.04 3.04 3.18 3.18 3.18 3.18 3.22 3.22 3.28 3.28 3.36 3.36 3.48 3.48 3.50 3.50 3.54 3.54 3.59 3.59 3.79 3.79 3.80 3.80 3.90 3.90 3.91 3.91 4.02 4.02 4.14 4.14 5.09 5.09 5.11 5.11 5.82 5.82 5.91 5.91 6.40 6.40 6.47 6.47 7.00 7.00 7.08 7.08

Further known sources of error: the electrons' incomplete convergence.
